# Self-consistent phonons for CsAgBrF: CsRbAgBrF2

Its self-consistent runs, the preliminary ones and those for corrections included. Energies and band edges depend on the cutoff and k-points, and different programs and functionals share no zero. A gap that is reported also takes in k-points off these meshes
| Program | Functional | Cutoff (eV) | Cell | Å³/atom | k-points | Energy (eV) | Band edges on its mesh (eV) | Pressure (GPa) | Largest force (eV/Å) |
| --- | --- | --- | --- | --- | --- | --- | --- | --- | --- |
| Our DFT code | r2scan+rvv10 | 500 | Cs4Ag4Br4F4 | 25.537 | 12 | −67562.18492 | 5.3461 8.0570 | −0.099 | 0.0095 |
| Our DFT code | r2scan+rvv10 | 500 | Cs4Ag4Br4F4 | 25.449 | 12 | −67562.18557 | 5.3886 8.0997 | 0.019 | 0.0082 |
| Our DFT code | r2scan+rvv10 | 500 | Cs4Ag4Br4F4 | 25.449 | 26 | −67562.18551 | 5.3986 8.0997 | 0.019 | 0.0081 |
| Our DFT code | r2scan+rvv10 | 500 | Cs4Ag4Br4F4 | 25.449 | 8 | −67562.18557 | 5.3647 8.3982 | 0.019 | 0.0082 |
| Our DFT code | r2scan+rvv10 | 500 | Cs8Ag8Br8F8 | 26.484 | 4 | −135122.57599 | 4.9117 7.7760 | −0.327 | 1.6374 |
| Our DFT code | r2scan+rvv10 | 500 | Cs8Ag8Br8F8 | 26.484 | 4 | −135122.93597 | 4.8695 7.7904 | −0.309 | 1.3217 |
| Our DFT code | r2scan+rvv10 | 500 | Cs8Ag8Br8F8 | 26.484 | 4 | −135123.27514 | 4.8209 7.7482 | −0.765 | 0.6960 |
| Our DFT code | r2scan+rvv10 | 500 | Cs8Ag8Br8F8 | 26.484 | 4 | −135122.85122 | 4.9053 7.8456 | −0.251 | 1.2967 |
| Our DFT code | r2scan+rvv10 | 500 | Cs8Ag8Br8F8 | 26.484 | 4 | −135123.21009 | 4.8443 7.7860 | −0.440 | 1.0089 |
| Our DFT code | r2scan+rvv10 | 500 | Cs8Ag8Br8F8 | 26.484 | 4 | −135123.03415 | 4.8634 7.7736 | −0.479 | 1.5947 |
| Our DFT code | r2scan+rvv10 | 500 | Cs8Ag8Br8F8 | 26.484 | 4 | −135123.02265 | 4.9655 7.8863 | −0.093 | 0.8684 |
| Our DFT code | r2scan+rvv10 | 500 | Cs8Ag8Br8F8 | 26.484 | 4 | −135122.58858 | 4.9086 7.8891 | 0.279 | 1.7309 |
| Our DFT code | r2scan+rvv10 | 500 | Cs8Ag8Br8F8 | 26.484 | 4 | −135122.91781 | 4.9426 7.8010 | −0.113 | 0.9765 |
| Our DFT code | r2scan+rvv10 | 500 | Cs8Ag8Br8F8 | 26.484 | 4 | −135122.79137 | 4.9176 7.8011 | −0.055 | 1.1961 |
| Our DFT code | r2scan+rvv10 | 500 | Cs8Ag8Br8F8 | 26.484 | 4 | −135122.83859 | 4.8513 7.6898 | −0.499 | 1.2451 |
| Our DFT code | r2scan+rvv10 | 500 | Cs8Ag8Br8F8 | 26.484 | 4 | −135123.01211 | 5.0434 7.9099 | −0.160 | 0.9372 |
| Our DFT code | r2scan+rvv10 | 500 | Cs8Ag8Br8F8 | 26.484 | 4 | −135123.09618 | 4.9659 7.8546 | −0.209 | 1.1873 |
| Our DFT code | r2scan+rvv10 | 500 | Cs8Ag8Br8F8 | 26.484 | 4 | −135123.12729 | 4.8491 7.7393 | −0.706 | 0.8587 |
